# Inelastic neutron scattering: ScTl8FeBr12Cl2, polymorph S721

The nominal charges in ScTl8FeBr12Cl2 are Sc +3, Tl +1, Fe +3, Br -1 and Cl -1.

Inelastic neutron scattering of polymorph S721: peaks of a powder's coherent one-phonon spectrum at 20 K, from the learned potential's phonons, averaged over Q from 2 to 10 1/Å
A peak is a bin, 0.50 meV wide, that stands over three combined standard errors above the dip between it and any higher one. The search starts after the first bin that lies wholly above 0.1 THz, and at most the ten highest are listed.
| Energy (meV) | THz | S (fm² per meV and atom) | Standard error of S over ten batches of directions |
| --- | --- | --- | --- |
| 1.8 | 0.43 | 1.1338 | ±0.0239 |
| 4.3 | 1.03 | 0.8233 | ±0.0072 |
| 8.3 | 2.01 | 0.3212 | ±0.0057 |
| 9.3 | 2.25 | 0.2814 | ±0.0045 |
| 11.8 | 2.86 | 0.2624 | ±0.0043 |
| 15.3 | 3.71 | 0.2126 | ±0.0038 |
| 16.3 | 3.95 | 0.1797 | ±0.0029 |
| 20.4 | 4.92 | 0.1183 | ±0.0048 |
| 21.9 | 5.29 | 0.1597 | ±0.0029 |
| 25.4 | 6.14 | 0.1914 | ±0.0042 |

Limits and warnings
The bars cover the sampling alone. Incoherent scattering, absorption, scattering by several phonons and the modes' widths are left out, as is which Q and E an instrument can reach.
With the force constants interpolated between the supercell's own wave vectors, S721 has imaginary modes down to 0.12i THz, which are left out of any sum that meets them. At q = (0, 0, −1/3) in the conventional cell's reciprocal axes, interpolation gives 0.12i THz, and a supercell that holds that wave vector gives 0.19 THz. So that mode is an artefact of the interpolation.
In S721 47% of the rms force at 300 K isn't harmonic, so its values at that temperature and above are rough.
No separate long-range electric term is added to the phonons, so the splitting of longitudinal from transverse optical modes is missing at Γ and rough near it.
The potential has no spins, and magnetic scattering is left out.

Wall time and hardware
The phonons, the pair distributions and the neutron spectra together, in the learned potential, for S721 (24 atoms in the cell): 8 s on one H100 and 20 CPU cores, both shared with up to five other calculations.
